# Phonons of S124 in DFT: CrGaS3O12

Calculated with VASP (r²SCAN+rVV10) and phonopy.

## The displacements

| Run | Atom | Displacement (Å) | Energy above the undisplaced cell (meV) | Restoring force over displacement (eV/Å²) | Electronic steps |
| --- | --- | --- | --- | --- | --- |
| 1 | O 1 | 0.0200 0.0000 −0.0000 | 12.03 | 59.388 | 33 |
| 2 | O 1 | 0.0094 0.0176 −0.0000 | 4.37 | 22.113 | 25 |
| 3 | O 1 | 0.0075 0.0047 0.0179 | 7.45 | 37.327 | 25 |
| 4 | O 2 | 0.0200 0.0000 −0.0000 | 5.28 | 26.390 | 26 |
| 5 | O 2 | 0.0094 0.0176 −0.0000 | 2.67 | 13.267 | 28 |
| 6 | O 2 | 0.0075 0.0047 0.0179 | 3.55 | 17.738 | 27 |
| 7 | O 3 | 0.0200 0.0000 −0.0000 | 3.03 | 14.551 | 27 |
| 8 | O 3 | 0.0094 0.0176 −0.0000 | 9.86 | 49.542 | 31 |
| 9 | O 3 | 0.0075 0.0047 0.0179 | 4.70 | 23.274 | 25 |
| 10 | O 5 | 0.0200 0.0000 −0.0000 | 9.35 | 47.616 | 27 |
| 11 | O 5 | 0.0094 0.0176 −0.0000 | 2.94 | 14.514 | 29 |
| 12 | O 5 | 0.0075 0.0047 0.0179 | 5.06 | 25.292 | 29 |
| 13 | O 6 | 0.0200 0.0000 −0.0000 | 2.77 | 13.765 | 29 |
| 14 | O 6 | 0.0094 0.0176 −0.0000 | 3.80 | 18.635 | 31 |
| 15 | O 6 | 0.0075 0.0047 0.0179 | 4.41 | 21.791 | 29 |
| 16 | O 7 | 0.0200 0.0000 −0.0000 | 1.93 | 8.884 | 25 |
| 17 | O 7 | 0.0094 0.0176 −0.0000 | 3.87 | 17.323 | 33 |
| 18 | O 7 | 0.0075 0.0047 0.0179 | 6.01 | 30.510 | 29 |
| 19 | O 8 | 0.0200 0.0000 −0.0000 | 11.78 | 60.410 | 29 |
| 20 | O 8 | 0.0094 0.0176 −0.0000 | 4.29 | 21.783 | 26 |
| 21 | O 8 | 0.0075 0.0047 0.0179 | 6.73 | 35.579 | 30 |
| 22 | O 9 | 0.0200 0.0000 −0.0000 | 2.50 | 12.774 | 27 |
| 23 | O 9 | 0.0094 0.0176 −0.0000 | 8.38 | 41.983 | 31 |
| 24 | O 9 | 0.0075 0.0047 0.0179 | 4.52 | 22.863 | 27 |
| 25 | O 11 | 0.0200 0.0000 −0.0000 | 2.33 | 13.801 | 27 |
| 26 | O 11 | 0.0094 0.0176 −0.0000 | 8.79 | 45.040 | 29 |
| 27 | O 11 | 0.0075 0.0047 0.0179 | 3.76 | 20.498 | 26 |
| 28 | O 12 | 0.0200 0.0000 −0.0000 | 4.55 | 22.409 | 29 |
| 29 | O 12 | 0.0094 0.0176 −0.0000 | 2.71 | 13.628 | 27 |
| 30 | O 12 | 0.0075 0.0047 0.0179 | 3.97 | 19.868 | 32 |
| 31 | O 19 | 0.0200 0.0000 −0.0000 | 6.50 | 32.581 | 20 |
| 32 | O 19 | 0.0094 0.0176 −0.0000 | 2.85 | 13.641 | 33 |
| 33 | O 19 | 0.0075 0.0047 0.0179 | 2.62 | 12.800 | 27 |
| 34 | O 21 | 0.0200 0.0000 −0.0000 | 1.89 | 9.202 | 26 |
| 35 | O 21 | 0.0094 0.0176 −0.0000 | 4.56 | 22.761 | 33 |
| 36 | O 21 | 0.0075 0.0047 0.0179 | 5.52 | 27.229 | 33 |
| 37 | S 25 | 0.0200 0.0000 −0.0000 | 15.29 | 77.226 | 29 |
| 38 | S 25 | 0.0094 0.0176 −0.0000 | 14.27 | 70.613 | 31 |
| 39 | S 25 | 0.0075 0.0047 0.0179 | 14.82 | 73.861 | 27 |
| 40 | S 26 | 0.0200 0.0000 −0.0000 | 20.31 | 100.942 | 31 |
| 41 | S 26 | 0.0094 0.0176 −0.0000 | 15.32 | 77.365 | 29 |
| 42 | S 26 | 0.0075 0.0047 0.0179 | 15.41 | 77.612 | 25 |
| 43 | S 29 | 0.0200 0.0000 −0.0000 | 17.52 | 87.475 | 32 |
| 44 | S 29 | 0.0094 0.0176 −0.0000 | 16.44 | 83.422 | 31 |
| 45 | S 29 | 0.0075 0.0047 0.0179 | 16.86 | 83.580 | 32 |
| 46 | Cr 31 | 0.0200 0.0000 −0.0000 | 4.33 | 20.813 | 27 |
| 47 | Cr 31 | 0.0094 0.0176 −0.0000 | 4.84 | 23.544 | 30 |
| 48 | Cr 31 | 0.0075 0.0047 0.0179 | 4.30 | 20.995 | 30 |
| 49 | Ga 33 | 0.0200 0.0000 −0.0000 | 2.84 | 14.345 | 26 |
| 50 | Ga 33 | 0.0094 0.0176 −0.0000 | 3.38 | 16.567 | 27 |
| 51 | Ga 33 | 0.0075 0.0047 0.0179 | 2.58 | 13.456 | 25 |
| 52 | Ga 34 | 0.0200 0.0000 −0.0000 | 3.43 | 16.835 | 30 |
| 53 | Ga 34 | 0.0094 0.0176 −0.0000 | 3.03 | 14.672 | 31 |
| 54 | Ga 34 | 0.0075 0.0047 0.0179 | 2.38 | 12.747 | 31 |
| 55 | O 1 | −0.0200 −0.0000 0.0000 | 13.26 | 66.897 | 30 |
| 56 | O 1 | −0.0094 −0.0176 0.0000 | 4.59 | 22.506 | 30 |
| 57 | O 1 | −0.0075 −0.0047 −0.0179 | 7.97 | 39.580 | 32 |
| 58 | O 2 | −0.0200 −0.0000 0.0000 | 5.43 | 26.957 | 30 |
| 59 | O 2 | −0.0094 −0.0176 0.0000 | 2.54 | 12.983 | 23 |
| 60 | O 2 | −0.0075 −0.0047 −0.0179 | 3.50 | 17.274 | 32 |
| 61 | O 3 | −0.0200 −0.0000 0.0000 | 2.82 | 14.652 | 26 |
| 62 | O 3 | −0.0094 −0.0176 0.0000 | 8.92 | 44.320 | 26 |
| 63 | O 3 | −0.0075 −0.0047 −0.0179 | 4.40 | 22.210 | 26 |
| 64 | O 5 | −0.0200 −0.0000 0.0000 | 8.68 | 42.685 | 27 |
| 65 | O 5 | −0.0094 −0.0176 0.0000 | 2.88 | 14.564 | 25 |
| 66 | O 5 | −0.0075 −0.0047 −0.0179 | 4.74 | 23.972 | 20 |
| 67 | O 6 | −0.0200 −0.0000 0.0000 | 2.67 | 13.418 | 26 |
| 68 | O 6 | −0.0094 −0.0176 0.0000 | 3.67 | 18.586 | 33 |
| 69 | O 6 | −0.0075 −0.0047 −0.0179 | 4.35 | 21.979 | 25 |
| 70 | O 7 | −0.0200 −0.0000 0.0000 | 1.66 | 8.855 | 30 |
| 71 | O 7 | −0.0094 −0.0176 0.0000 | 3.04 | 17.017 | 35 |
| 72 | O 7 | −0.0075 −0.0047 −0.0179 | 6.25 | 30.564 | 30 |
| 73 | O 8 | −0.0200 −0.0000 0.0000 | 13.93 | 68.012 | 31 |
| 74 | O 8 | −0.0094 −0.0176 0.0000 | 4.54 | 22.138 | 28 |
| 75 | O 8 | −0.0075 −0.0047 −0.0179 | 7.93 | 37.701 | 29 |
| 76 | O 9 | −0.0200 −0.0000 0.0000 | 2.60 | 12.555 | 32 |
| 77 | O 9 | −0.0094 −0.0176 0.0000 | 9.37 | 46.807 | 22 |
| 78 | O 9 | −0.0075 −0.0047 −0.0179 | 4.89 | 23.990 | 32 |
| 79 | O 11 | −0.0200 −0.0000 0.0000 | 3.17 | 13.650 | 25 |
| 80 | O 11 | −0.0094 −0.0176 0.0000 | 10.32 | 50.435 | 28 |
| 81 | O 11 | −0.0075 −0.0047 −0.0179 | 4.62 | 21.303 | 30 |
| 82 | O 12 | −0.0200 −0.0000 0.0000 | 4.39 | 22.119 | 34 |
| 83 | O 12 | −0.0094 −0.0176 0.0000 | 2.85 | 14.021 | 32 |
| 84 | O 12 | −0.0075 −0.0047 −0.0179 | 3.91 | 19.447 | 25 |
| 85 | O 19 | −0.0200 −0.0000 0.0000 | 6.79 | 34.135 | 33 |
| 86 | O 19 | −0.0094 −0.0176 0.0000 | 2.56 | 13.246 | 32 |
| 87 | O 19 | −0.0075 −0.0047 −0.0179 | 2.54 | 12.815 | 28 |
| 88 | O 21 | −0.0200 −0.0000 0.0000 | 1.86 | 9.311 | 32 |
| 89 | O 21 | −0.0094 −0.0176 0.0000 | 4.39 | 21.938 | 32 |
| 90 | O 21 | −0.0075 −0.0047 −0.0179 | 5.37 | 26.983 | 31 |
| 91 | S 25 | −0.0200 −0.0000 0.0000 | 14.77 | 72.927 | 32 |
| 92 | S 25 | −0.0094 −0.0176 0.0000 | 14.94 | 75.365 | 31 |
| 93 | S 25 | −0.0075 −0.0047 −0.0179 | 14.73 | 73.791 | 25 |
| 94 | S 26 | −0.0200 −0.0000 0.0000 | 21.21 | 106.680 | 26 |
| 95 | S 26 | −0.0094 −0.0176 0.0000 | 14.80 | 73.219 | 26 |
| 96 | S 26 | −0.0075 −0.0047 −0.0179 | 15.69 | 78.074 | 27 |
| 97 | S 29 | −0.0200 −0.0000 0.0000 | 18.95 | 94.844 | 32 |
| 98 | S 29 | −0.0094 −0.0176 0.0000 | 15.87 | 78.316 | 30 |
| 99 | S 29 | −0.0075 −0.0047 −0.0179 | 16.79 | 84.445 | 27 |
| 100 | Cr 31 | −0.0200 −0.0000 0.0000 | 4.06 | 21.011 | 29 |
| 101 | Cr 31 | −0.0094 −0.0176 0.0000 | 4.70 | 23.871 | 30 |
| 102 | Cr 31 | −0.0075 −0.0047 −0.0179 | 4.14 | 20.941 | 30 |
| 103 | Ga 33 | −0.0200 −0.0000 0.0000 | 2.89 | 14.343 | 33 |
| 104 | Ga 33 | −0.0094 −0.0176 0.0000 | 3.39 | 16.567 | 26 |
| 105 | Ga 33 | −0.0075 −0.0047 −0.0179 | 2.60 | 13.457 | 34 |
| 106 | Ga 34 | −0.0200 −0.0000 0.0000 | 3.43 | 16.835 | 32 |
| 107 | Ga 34 | −0.0094 −0.0176 0.0000 | 3.01 | 14.670 | 25 |
| 108 | Ga 34 | −0.0075 −0.0047 −0.0179 | 2.40 | 12.745 | 26 |

## The run that the report quotes

```
DAV:  20    -0.296620563071E+03    0.93083E-04   -0.20327E-05 13880   0.185E-02    0.180E-02
DAV:  21    -0.296620643973E+03   -0.80902E-04   -0.50782E-06 10664   0.163E-02    0.382E-02
DAV:  22    -0.296620667993E+03   -0.24020E-04   -0.86714E-07  7520   0.992E-03    0.543E-02
DAV:  23    -0.296620640558E+03    0.27435E-04   -0.47782E-07  7208   0.103E-02    0.339E-02
DAV:  24    -0.296620602201E+03    0.38357E-04   -0.38356E-07  7296   0.849E-03    0.781E-03
DAV:  25    -0.296620600484E+03    0.17174E-05   -0.27708E-07  7032   0.782E-03    0.689E-03
DAV:  26    -0.296620599983E+03    0.50053E-06   -0.22428E-07  7168   0.630E-03
   1 F= -.29662060E+03 E0= -.29662060E+03  d E =-.755651E-12  mag=     6.0000
```

```
  FREE ENERGIE OF THE ION-ELECTRON SYSTEM (eV)
  ---------------------------------------------------
  free  energy   TOTEN  =      -296.62059998 eV

  energy  without entropy=     -296.62059998  energy(sigma->0) =     -296.62059998
 POSITION                                       TOTAL-FORCE (eV/Angst)
 -----------------------------------------------------------------------------------
      3.48312      4.70260      2.31161         0.012595     -0.002660      0.020714
     10.10946      6.50431      6.71787         0.003585     -0.002756     -0.007401
      7.46243      2.18362      6.00244         0.007292      0.008178      0.008526
     10.74022      3.95683      4.79115        -1.229948     -0.073424     -0.423532
      4.86589      5.30482      0.13126        -0.001930     -0.000010     -0.002090
      9.69008      5.57286      0.53256         0.006779     -0.005167      0.009372
     11.21300      7.03613      4.00915        -0.007418     -0.023760      0.015093
      8.25045      7.52477      4.66126         0.025667     -0.005597      0.017158
      4.88911      5.35060      5.82693        -0.212452     -0.122568     -0.067219
      9.35745      3.35461      6.97150         0.030980      0.003924     -0.002057
      7.80106      2.52988      3.32136         0.028159      0.004593      0.007106
      5.97829      7.89986      5.35589         0.001775      0.020832      0.001214
      4.11388      2.15511      0.38490         0.005637     -0.001333      0.006138
      6.42228      6.12955      3.78141        -0.014176      0.017967     -0.008819
      4.53326      3.08657      6.57020        -0.163621     -0.000840     -0.057981
      5.97289      1.13466      2.44150        -0.025835      0.004590     -0.019322
      8.24505      0.75957      1.74687         0.003863     -0.005098      0.000685
      3.01034      1.62329      3.09362         0.002700      0.037260     -0.019724
      5.50638      3.55459      4.38892        -0.469396      0.131136      0.272092
      6.76091      6.47580      1.10032         0.005419      0.010945     -0.002210
      6.24115      4.21909      1.77010         0.002679      0.006602     -0.020740
      9.33423      3.30882      1.27583        -0.000190     -0.008178      0.003175
      8.71696      5.10483      2.71384         0.005883      0.005189      0.005061
      7.98219      4.44033      5.33267         0.025281      0.001264      0.014667
      7.98382      3.48969      6.45257        -0.069492      0.000382     -0.028617
      4.43983      4.03851      5.30602         2.137035      0.095724      0.211612
      9.76351      4.62090      1.79679        -0.024295      0.006278     -0.029686
      6.23952      5.16973      0.65019        -0.009211     -0.012605      0.018361
      7.29399      1.20166      2.93267         0.000478      0.014317     -0.005134
      6.92935      7.45776      4.17009        -0.004083     -0.051560      0.007406
      2.45037      1.49952      1.22159        -0.001463      0.008666     -0.000810
     11.77297      7.15991      5.88117         0.013364     -0.018711      0.001350
      7.11167      4.32971      3.55138        -0.093430     -0.019551      0.047980
      0.00000      0.00000      0.00000         0.007770     -0.024026      0.027632
 -----------------------------------------------------------------------------------
    total drift:                               -0.000227      0.000141     -0.000079
```

## Frequencies at the wave vectors that the supercell holds, in THz

Further known sources of error: the phonons' missing dipole–dipole term.
